# A search for the first reaction for F1-1: Er3Bi8Sb

Its self-consistent runs, the preliminary ones and those for corrections included. Energies and band edges depend on the cutoff and k-points, and different programs and functionals share no zero
| Program | Functional | Cutoff (eV) | Cell | Å³/atom | k-points | Energy (eV) | Pressure (GPa) | Largest force (eV/Å) |
| --- | --- | --- | --- | --- | --- | --- | --- | --- |
| VASP | r2scan+rvv10 (spin, 4f in the core) | 500 | Bi2Er3Sb1 | 29.958 | 7 | −249.05694 |  | 0.0378 |
| VASP | r2scan+rvv10 (4f in the core) | 600 | Bi2Er3Sb1 | 29.609 | 10 | −248.98572 | −0.036 | 0.0053 |
| VASP | r2scan+rvv10 (spin, 4f in the core) | 500 | Bi2Er3Sb1 | 29.609 | 19 | −248.99784 |  | 0.0073 |
| VASP | r2scan+rvv10 (4f in the core) | 500 | Bi2Er3Sb1 | 29.609 | 19 | −248.99785 |  | 0.0073 |
| VASP | r2scan+rvv10 (4f in the core) | 600 | Bi2Er3Sb1 | 29.609 | 31 | −248.99803 | −0.026 | 0.0020 |
| VASP | r2scan+rvv10 (spin, 4f in the core) | 500 | Er1Bi1 | 30.488 | 8 | −93.61970 |  | 0.0000 |
| VASP | r2scan+rvv10 (4f in the core) | 600 | Er1Bi1 | 30.141 | 20 | −93.66383 | −0.021 | 0.0000 |
| VASP | r2scan+rvv10 (spin, 4f in the core) | 500 | Er1Bi1 | 30.141 | 35 | −93.65984 |  | 0.0000 |
| VASP | r2scan+rvv10 (4f in the core) | 500 | Er1Bi1 | 30.141 | 35 | −93.65984 |  | 0.0000 |
| VASP | r2scan+rvv10 (4f in the core) | 600 | Er1Bi1 | 30.141 | 72 | −93.66587 | −0.040 | 0.0000 |
| VASP | r2scan+rvv10 (spin, 4f in the core) | 500 | Er5Sb4Bi1 | 29.444 | 5 | −340.25155 |  | 0.0893 |
| VASP | r2scan+rvv10 (4f in the core) | 600 | Er5Sb4Bi1 | 28.896 | 5 | −340.28909 | 0.014 | 0.0176 |
| VASP | r2scan+rvv10 (spin, 4f in the core) | 500 | Er5Sb4Bi1 | 28.896 | 14 | −340.37995 |  | 0.0302 |
| VASP | r2scan+rvv10 (4f in the core) | 500 | Er5Sb4Bi1 | 28.896 | 14 | −340.37995 |  | 0.0311 |
| VASP | r2scan+rvv10 (4f in the core) | 600 | Er5Sb4Bi1 | 28.896 | 24 | −340.35257 | −0.043 | 0.0106 |
| VASP | r2scan+rvv10 (spin, 4f in the core) | 500 | Bi1Er3Sb2 | 29.564 | 7 | −217.06347 |  | 0.0416 |
| VASP | r2scan+rvv10 (4f in the core) | 600 | Bi1Er3Sb2 | 29.068 | 10 | −216.99474 | 0.002 | 0.0042 |
| VASP | r2scan+rvv10 (spin, 4f in the core) | 500 | Bi1Er3Sb2 | 29.068 | 19 | −217.00798 |  | 0.0073 |
| VASP | r2scan+rvv10 (4f in the core) | 500 | Bi1Er3Sb2 | 29.068 | 19 | −217.00798 |  | 0.0074 |
| VASP | r2scan+rvv10 (4f in the core) | 600 | Bi1Er3Sb2 | 29.068 | 31 | −217.00690 | 0.011 | 0.0025 |
| VASP | r2scan+rvv10 (spin, 4f in the core) | 500 | Sb5Bi1Er6 | 29.317 | 9 | −402.10386 |  | 0.0382 |
| VASP | r2scan+rvv10 (4f in the core) | 600 | Sb5Bi1Er6 | 28.767 | 10 | −402.07844 | 0.006 | 0.0062 |
| VASP | r2scan+rvv10 (spin, 4f in the core) | 500 | Sb5Bi1Er6 | 28.767 | 30 | −402.00353 |  | 0.0051 |
| VASP | r2scan+rvv10 (4f in the core) | 500 | Sb5Bi1Er6 | 28.767 | 30 | −402.00353 |  | 0.0047 |
| VASP | r2scan+rvv10 (4f in the core) | 600 | Sb5Bi1Er6 | 28.767 | 46 | −402.02012 | 0.119 | 0.0071 |
| VASP | r2scan+rvv10 (spin) | 500 | Si10O16 | 19.037 | 7 | −242.55733 |  | 0.3786 |
| VASP | r2scan+rvv10 | 600 | Si10O16 | 17.386 | 6 | −242.93823 | −0.152 | 0.5003 |
| VASP | r2scan+rvv10 | 600 | Si10O16 | 17.161 | 7 | −242.96306 | −0.003 | 0.0209 |
| VASP | r2scan+rvv10 | 600 | Si10O16 | 17.161 | 26 | −242.96322 | −0.002 | 0.0214 |
| VASP | r2scan+rvv10 (spin) | 500 | Si12O26 | 24.976 | 4 | −353.94019 |  | 2.5350 |
| VASP | r2scan+rvv10 (spin) | 600 | Si12O26 | 21.067 | 4 | −354.52093 | −0.025 | 0.0230 |
| VASP | r2scan+rvv10 (spin) | 600 | Si12O26 | 21.022 | 4 | −354.52006 | 0.007 | 0.0037 |
| VASP | r2scan+rvv10 | 500 | Si12O26 | 21.022 | 4 | −350.93016 |  | 1.7692 |
| VASP | r2scan+rvv10 (spin) | 500 | Si12O26 | 21.022 | 4 | −354.54666 |  | 0.0104 |
| VASP | r2scan+rvv10 (spin) | 500 | Si12O26 | 21.022 | 4 | −354.54175 |  | 0.0200 |
| VASP | r2scan+rvv10 (spin) | 500 | Si12O26 | 21.022 | 4 | −354.54263 |  | 0.0117 |
| VASP | r2scan+rvv10 (spin) | 500 | Si12O26 | 21.022 | 4 | −354.54376 |  | 0.0120 |
| VASP | r2scan+rvv10 (spin) | 600 | Si12O26 | 21.022 | 13 | −354.52009 | −0.002 | 0.0033 |
| VASP | r2scan+rvv10 (spin) | 500 | Si12O26 | 24.976 | 7 | −353.94160 |  | 2.5230 |
| VASP | r2scan+rvv10 (spin) | 500 | Si12O26 | 24.976 | 7 | −353.94156 |  | 2.5224 |
| VASP | r2scan+rvv10 (spin) | 500 | Si12O26 | 24.976 | 7 | −353.94236 |  | 2.5099 |
| VASP | r2scan+rvv10 (spin) | 500 | Si12O26 | 24.976 | 7 | −353.94192 |  | 2.5092 |
| VASP | r2scan+rvv10 (spin) | 600 | Si12O26 | 21.152 | 4 | −354.51612 | −0.038 | 0.0304 |
| VASP | r2scan+rvv10 (spin) | 600 | Si12O26 | 21.052 | 4 | −354.51477 | 0.024 | 0.0098 |
| VASP | r2scan+rvv10 (spin) | 500 | Si3O6 | 12.652 | 13 | −88.07432 |  | 0.0494 |
| VASP | r2scan+rvv10 | 600 | Si3O6 | 12.206 | 7 | −88.09408 | −0.076 | 0.0245 |
| VASP | r2scan+rvv10 | 600 | Si3O6 | 12.206 | 27 | −88.09413 | −0.072 | 0.0242 |
| VASP | r2scan+rvv10 (spin) | 500 | Si3O6 | 12.651 | 13 | −88.07486 |  | 0.0478 |
| VASP | r2scan+rvv10 | 600 | Si3O6 | 12.202 | 7 | −88.09402 | −0.085 | 0.0252 |
| VASP | r2scan+rvv10 | 600 | Si3O6 | 12.202 | 27 | −88.09409 | −0.089 | 0.0248 |
| VASP | r2scan+rvv10 (spin) | 500 | Si6O12 | 12.727 | 9 | −176.09849 |  | 0.1143 |
| VASP | r2scan+rvv10 | 600 | Si6O12 | 12.127 | 9 | −176.16786 | 0.058 | 0.0093 |
| VASP | r2scan+rvv10 | 600 | Si6O12 | 12.127 | 35 | −176.16779 | 0.035 | 0.0099 |
| VASP | r2scan+rvv10 (spin, 4f in the core) | 500 | Er2Bi1O2 | 19.356 | 12 | −151.90782 |  | 0.1244 |
| VASP | r2scan+rvv10 (spin, 4f in the core) | 600 | Er2Bi1O2 | 19.239 | 14 | −151.84785 | −0.008 | 0.0101 |
| VASP | r2scan+rvv10 (4f in the core) | 500 | Er2Bi1O2 | 19.239 | 30 | −151.89597 |  | 0.0044 |
| VASP | r2scan+rvv10 (spin, 4f in the core) | 500 | Er2Bi1O2 | 19.239 | 30 | −151.89597 |  | 0.0053 |
| VASP | r2scan+rvv10 (spin, 4f in the core) | 500 | Er2Bi1O2 | 19.239 | 30 | −151.89597 |  | 0.0066 |
| VASP | r2scan+rvv10 (spin, 4f in the core) | 600 | Er2Bi1O2 | 19.239 | 60 | −151.91585 | −0.133 | 0.0037 |
| VASP | r2scan+rvv10 (spin, 4f in the core) | 600 | Er2Bi1O2 | 19.239 | 60 | −151.91585 | −0.152 | 0.0033 |
